# A swap for O1: Nb2V6SnO21

Its self-consistent runs, the preliminary ones and those for corrections included. Energies and band edges depend on the program, functional, cutoff and k-points. Identical rows are listed once
| Program | Functional | Cutoff (eV) | Cell | Å³/atom | k-points | Energy (eV) | Pressure (GPa) | Largest force (eV/Å) |
| --- | --- | --- | --- | --- | --- | --- | --- | --- |
| Our DFT code | r2scan+rvv10 (spin) | 500 | Sn2Nb4V12O42 | 10.678 | 10 | −89228.37761 | −0.118 | 0.0663 |
| Our DFT code | r2scan+rvv10 (spin) | 500 | Sn2Nb4V12O42 | 10.675 | 19 | −89228.37835 | 0.011 | 0.0109 |
| Our DFT code | r2scan+rvv10 (spin) | 500 | Sn2Nb4V12O42 | 10.675 | 52 | −89228.37831 | 0.011 | 0.0109 |
| Our DFT code | r2scan+rvv10 (spin) | 500 | Sn2Nb4V12O42 | 10.675 | 37 | −89228.37836 | 0.011 | 0.0109 |
| Our DFT code | r2scan+rvv10 (spin) | 500 | Sn4Nb8V24O84 | 10.675 | 7 | −178456.78778 | 0.184 | 0.0127 |
| Our DFT code | r2scan+rvv10 (spin) | 500 | Sn4Nb8V24O84 | 10.675 | 7 | −178456.74315 | 0.187 | 0.0969 |
| Our DFT code | r2scan+rvv10 (spin) | 500 | Sn4Nb8V24O84 | 10.675 | 7 | −178456.78778 | 0.184 | 0.0128 |
| Our DFT code | r2scan+rvv10 (spin) | 500 | Sn4Nb8V24O84 | 10.675 | 7 | −178456.52051 | 0.071 | 0.0193 |
| Our DFT code | r2scan+rvv10 (spin) | 500 | Sn4Nb8V24O84 | 10.675 | 7 | −178456.47868 | 0.078 | 0.1392 |
| Our DFT code | r2scan+rvv10 (spin) | 500 | Sn4Nb8V24O84 | 10.675 | 7 | −178456.42110 | −0.117 | 0.0209 |
| Our DFT code | r2scan+rvv10 (spin) | 500 | Sn4Nb8V24O84 | 10.675 | 7 | −178456.38531 | −0.112 | 0.0959 |
| Our DFT code | r2scan+rvv10 (spin) | 500 | Sn2Nb4V12O42 | 10.675 | 37 | −89228.37834 | 0.011 | 0.0109 |
| Our DFT code | r2scan+rvv10 (spin) | 500 | Sn2Nb4V12O42 | 10.675 | 37 | −89228.37836 |  |  |
| Our DFT code | r2scan+rvv10 (spin) | 500 | Sn2Nb4V12O42 | 10.675 | 13 | −89228.37821 | 0.011 | 0.0110 |
| Our DFT code | r2scan+rvv10 (spin) | 500 | Sn4Nb8V24O84 | 10.675 | 19 | −178456.78798 | 0.184 | 0.0130 |
| Our DFT code | r2scan+rvv10 (spin) | 500 | Sn4Nb8V24O84 | 10.675 | 7 | −178456.75652 | 0.008 | 0.0095 |
